# Thermal expansion and heat capacity: PtPb3Cl10, polymorph S39

The nominal charges in PtPb3Cl10 are Pt +4, Pb +2 and Cl -1.

Thermal expansion and heat capacity of polymorph S39, from harmonic phonons in the learned potential
| At 300 K | Value | Error bar | The bar covers |
| --- | --- | --- | --- |
| Volume expansion, first order (10⁻⁶/K) | 79.0 | ±8.1 | supercell, mesh and strain |
| Grüneisen parameter, αBV/Cv | 1.44 | ±0.15 | supercell, mesh and strain |
| Cp (J/(K mol of atoms)) | 24.47 | ±0.23 | supercell, mesh and strain; the expansion's bar |
| Vibrational entropy (J/(K mol of atoms)) | 40.80 | ±0.04 | supercell, mesh and strain |
| Static bulk modulus (GPa) | 27.7 | ±0.1 | supercell, mesh and strain |
| Cp (J/(g K)) | 0.293 | ±0.003 | supercell, mesh and strain; the expansion's bar |
| Debye temperature of the hot limit, from the mean square frequency (K) | 332 | not calculated | nothing |

Linear expansion of S39 at 300 K, to first order (10⁻⁶/K)
| Run | Along a | Along b | Along c | Least principal value | Middle | Greatest |
| --- | --- | --- | --- | --- | --- | --- |
| Main | 36.1 | 10.6 | 23.6 | −9.1 | 31.1 | 57.0 |
| Repeated with other settings | 36.7 | 6.1 | 31.9 | −14.0 | 33.2 | 67.9 |

Against temperature
| T (K) | Volume expansion, first order (10⁻⁶/K) | Volume expansion, quasi-harmonic over volume (10⁻⁶/K) | Cp, first order (J/(g K)) | Bulk modulus, quasi-harmonic over volume (GPa) |
| --- | --- | --- | --- | --- |
| 100 | 67.7 | none | 0.209 | none |
| 200 | 76.7 | none | 0.271 | none |
| 300 | 79.0 | none | 0.293 | none |
| 400 | 79.9 | none | 0.304 | none |

Sources of the error bar on the first-order volume expansion of S39, added in quadrature
| Source | Arithmetic | Change (10⁻⁶/K) |
| --- | --- | --- |
| supercell, mesh and strain | 87.05 − 78.99 | 8.06 |

Limits and warnings
No bar covers anharmonicity beyond the quasi-harmonic level or the functional's error.
For S39 the route over volume gave too little to compare with, so the expansion's bar lacks the two theories' difference, which may be its largest part.
With the force constants interpolated between the supercell's own wave vectors, S39 has imaginary modes down to 0.16i THz, which are left out of any sum that meets them. At q = (3/8, 1/8, 1/4) in the conventional cell's reciprocal axes, interpolation gives 0.16i THz, and a supercell that holds that wave vector gives 0.31 THz. So that mode is an artefact of the interpolation.
In S39 40% of the rms force at 300 K isn't harmonic, so its values at that temperature and above are rough.
No separate long-range electric term is added to the phonons, so the splitting of longitudinal from transverse optical modes is missing at Γ and rough near it.
Values above room temperature assume that the phase survives.

Wall time and hardware
The relaxation and the phonons at rest, under strain and at each volume, with their tests, in the learned potential, for S39 (56 atoms in the cell): 17 s on one H100 and 20 CPU cores, both shared with up to five other calculations.
